# A search for the easiest hydrolysis for F1-1: K2Na2Ca10Ag3HgCl28

Its self-consistent runs, the preliminary ones and those for corrections included. Energies and band edges depend on the cutoff and k-points, and different programs and functionals share no zero
| Program | Functional | Cutoff (eV) | Cell | Å³/atom | k-points | Energy (eV) | Pressure (GPa) | Largest force (eV/Å) |
| --- | --- | --- | --- | --- | --- | --- | --- | --- |
| VASP | r2scan+rvv10 (spin) | 500 | Ag1Cl1 | 21.444 | 10 | −25.80402 |  | 0.0000 |
| VASP | r2scan+rvv10 | 600 | Ag1Cl1 | 20.829 | 8 | −25.82017 | 0.029 | 0.0000 |
| VASP | r2scan+rvv10 | 600 | Ag1Cl1 | 20.829 | 29 | −25.83056 | 0.046 | 0.0000 |
| VASP | r2scan+rvv10 (spin) | 500 | Ca4Cl8 | 27.810 | 8 | −126.04360 |  | 0.0229 |
| VASP | r2scan+rvv10 | 600 | Ca4Cl8 | 27.161 | 6 | −126.08878 | 0.046 | 0.0058 |
| VASP | r2scan+rvv10 | 600 | Ca4Cl8 | 27.161 | 20 | −126.09356 | 0.093 | 0.0058 |
| VASP | r2scan+rvv10 (spin) | 500 | Hg2Cl2 | 28.271 | 12 | −111.72820 |  | 0.0287 |
| VASP | r2scan+rvv10 | 600 | Hg2Cl2 | 26.911 | 8 | −111.76092 | −0.021 | 0.0008 |
| VASP | r2scan+rvv10 | 600 | Hg2Cl2 | 26.911 | 27 | −111.76523 | 0.081 | 0.0091 |
| VASP | r2scan+rvv10 (spin) | 500 | Na1Cl1 | 21.943 | 10 | −13.30872 |  | 0.0000 |
| VASP | r2scan+rvv10 | 600 | Na1Cl1 | 21.407 | 8 | −13.31157 | 0.001 | 0.0000 |
| VASP | r2scan+rvv10 | 600 | Na1Cl1 | 21.407 | 22 | −13.31332 | 0.087 | 0.0000 |
| VASP | r2scan+rvv10 (spin) | 500 | K4Ca8Cl20 | 24.955 | 5 | −326.78875 |  | 0.0339 |
| VASP | r2scan+rvv10 | 600 | K4Ca8Cl20 | 24.210 | 4 | −326.92789 | 0.021 | 0.0173 |
| VASP | r2scan+rvv10 | 600 | K4Ca8Cl20 | 24.210 | 12 | −326.93379 | 0.091 | 0.0182 |
| VASP | r2scan+rvv10 (spin) | 500 | Ag2Cl2 | 21.457 | 22 | −51.61039 |  | 0.0165 |
| VASP | r2scan+rvv10 | 600 | Ag2Cl2 | 20.805 | 14 | −51.65873 | 0.026 | 0.0067 |
| VASP | r2scan+rvv10 | 600 | Ag2Cl2 | 20.805 | 74 | −51.66153 | 0.107 | 0.0050 |
| VASP | r2scan+rvv10 (spin) | 500 | Cl16Ca8 | 25.134 | 5 | −252.26196 |  | 0.0472 |
| VASP | r2scan+rvv10 | 600 | Cl16Ca8 | 24.484 | 5 | −252.37546 | 0.020 | 0.0044 |
| VASP | r2scan+rvv10 | 600 | Cl16Ca8 | 24.484 | 16 | −252.37615 | 0.073 | 0.0047 |
| VASP | r2scan+rvv10 (spin) | 500 | Ca2Cl4 | 28.445 | 10 | −62.99577 |  | 0.0089 |
| VASP | r2scan+rvv10 | 600 | Ca2Cl4 | 27.323 | 10 | −63.03186 | 0.008 | 0.0036 |
| VASP | r2scan+rvv10 | 600 | Ca2Cl4 | 27.323 | 35 | −63.03462 | 0.057 | 0.0029 |
| VASP | r2scan+rvv10 | 600 | O1H2 | 650.000 | 1 | −15.06425 | −0.002 | 0.0013 |
| VASP | r2scan+rvv10 | 600 | O1H2 | 650.000 | 1 | −15.06426 | −0.002 | 0.0012 |
| VASP | r2scan+rvv10 | 600 | Cl1H1 | 975.000 | 1 | −10.09776 | −0.000 | 0.0006 |
| VASP | r2scan+rvv10 | 600 | Cl1H1 | 975.000 | 1 | −10.09773 | −0.000 | 0.0006 |
| VASP | r2scan+rvv10 (spin) | 500 | Ca2H2Cl2O2 | 15.895 | 10 | −72.33609 |  | 0.1432 |
| VASP | r2scan+rvv10 | 600 | Ca2H2Cl2O2 | 15.554 | 8 | −72.36507 | 0.008 | 0.0097 |
| VASP | r2scan+rvv10 | 600 | Ca2H2Cl2O2 | 15.554 | 20 | −72.36728 | −0.005 | 0.0103 |
| VASP | r2scan+rvv10 (spin) | 500 | Na3Ag1Cl4 | 21.967 | 8 | −65.69444 |  | 0.0060 |
| VASP | r2scan+rvv10 | 600 | Na3Ag1Cl4 | 21.201 | 5 | −65.72911 | 0.034 | 0.0009 |
| VASP | r2scan+rvv10 | 600 | Na3Ag1Cl4 | 21.201 | 20 | −65.74154 | 0.103 | 0.0002 |
| VASP | r2scan+rvv10 (spin) | 500 | K2Ca2Cl6 | 27.754 | 10 | −100.28597 |  | 0.0162 |
| VASP | r2scan+rvv10 | 600 | K2Ca2Cl6 | 26.812 | 6 | −100.33103 | 0.031 | 0.0025 |
| VASP | r2scan+rvv10 | 600 | K2Ca2Cl6 | 26.812 | 28 | −100.33261 | 0.082 | 0.0024 |
